# Self-consistent phonons for S5: Ba2AuF7

Its self-consistent runs, the preliminary ones and those for corrections included. Energies and band edges depend on the cutoff and k-points, and different programs and functionals share no zero. A gap that is reported also takes in k-points off these meshes
| Program | Functional | Cutoff (eV) | Cell | Å³/atom | k-points | Energy (eV) | Band edges on its mesh (eV) | Pressure (GPa) | Largest force (eV/Å) |
| --- | --- | --- | --- | --- | --- | --- | --- | --- | --- |
| Our DFT code | r2scan+rvv10 | 500 | Ba4Au2F14 | 16.315 | 13 | −61521.75410 | 4.5477 7.0456 | −0.251 | 0.0713 |
| Our DFT code | r2scan+rvv10 | 500 | Ba4Au2F14 | 16.284 | 13 | −61521.75512 | 4.5704 7.1094 | 0.012 | 0.0080 |
| Our DFT code | r2scan+rvv10 | 500 | Ba4Au2F14 | 16.284 | 40 | −61521.75519 | 4.5672 7.1094 | 0.012 | 0.0079 |
| Our DFT code | r2scan+rvv10 | 500 | Ba4Au2F14 | 16.284 | 12 | −61521.75520 | 4.5483 7.1157 | 0.012 | 0.0079 |
| Our DFT code | r2scan+rvv10 | 500 | Ba12Au6F42 | 16.773 | 4 | −184562.13298 | 4.7896 6.3092 | −0.690 | 3.7678 |
| Our DFT code | r2scan+rvv10 | 500 | Ba12Au6F42 | 16.773 | 4 | −184562.43987 | 4.7202 6.1444 | −0.460 | 2.4965 |
| Our DFT code | r2scan+rvv10 | 500 | Ba12Au6F42 | 16.773 | 4 | −184562.91541 | 4.3757 6.5379 | −0.390 | 3.0021 |
| Our DFT code | r2scan+rvv10 | 500 | Ba12Au6F42 | 16.773 | 4 | −184562.09814 | 4.7081 6.3493 | 0.262 | 4.5617 |
| Our DFT code | r2scan+rvv10 | 500 | Ba12Au6F42 | 16.773 | 4 | −184562.56935 | 4.4205 6.0434 | −0.681 | 3.1617 |
| Our DFT code | r2scan+rvv10 | 500 | Ba12Au6F42 | 16.773 | 4 | −184562.42089 | 4.3744 6.4354 | 0.023 | 3.5076 |
| Our DFT code | r2scan+rvv10 | 500 | Ba12Au6F42 | 16.773 | 4 | −184562.76174 | 4.2942 6.5222 | −0.326 | 3.3628 |
| Our DFT code | r2scan+rvv10 | 500 | Ba12Au6F42 | 16.773 | 4 | −184563.08963 | 4.3857 6.3887 | −0.679 | 1.8571 |
| Our DFT code | r2scan+rvv10 | 500 | Ba12Au6F42 | 16.773 | 4 | −184562.89164 | 4.2861 6.3856 | −0.814 | 2.5212 |
| Our DFT code | r2scan+rvv10 | 500 | Ba12Au6F42 | 16.773 | 4 | −184562.23666 | 4.4644 6.4064 | −0.104 | 5.4066 |
| Our DFT code | r2scan+rvv10 | 500 | Ba12Au6F42 | 16.773 | 4 | −184562.13907 | 4.4131 6.3515 | −1.392 | 2.3987 |
| Our DFT code | r2scan+rvv10 | 500 | Ba12Au6F42 | 16.773 | 4 | −184562.30623 | 4.3436 6.6406 | −0.048 | 3.5406 |
| Our DFT code | r2scan+rvv10 | 500 | Ba12Au6F42 | 16.773 | 4 | −184562.29516 | 4.6632 6.2464 | −0.252 | 3.7692 |
| Our DFT code | r2scan+rvv10 | 500 | Ba12Au6F42 | 16.773 | 4 | −184562.28846 | 4.4406 6.7247 | 1.032 | 2.6005 |
